# Inelastic neutron scattering: V2Fe5Te2S8, polymorph S611

The nominal charges in V2Fe5Te2S8 are V +5, Fe +2, Te -2 and S -2.

Inelastic neutron scattering of polymorph S611: peaks of a powder's coherent one-phonon spectrum at 20 K, from the learned potential's phonons, averaged over Q from 2 to 10 1/Å
A peak is a bin, 0.54 meV wide, that stands over three combined standard errors above the dip between it and any higher one. The search starts after the first bin that lies wholly above 0.1 THz, and at most the ten highest are listed.
| Energy (meV) | THz | S (fm² per meV and atom) | Standard error of S over ten batches of directions |
| --- | --- | --- | --- |
| 10.5 | 2.55 | 0.2672 | ±0.0081 |
| 12.7 | 3.07 | 0.2382 | ±0.0061 |
| 16.0 | 3.86 | 0.2517 | ±0.0070 |
| 19.7 | 4.77 | 0.1118 | ±0.0042 |
| 24.1 | 5.82 | 0.0363 | ±0.0017 |
| 27.3 | 6.60 | 0.0233 | ±0.0011 |
| 31.1 | 7.52 | 0.0303 | ±0.0008 |
| 33.8 | 8.17 | 0.0300 | ±0.0010 |
| 36.0 | 8.69 | 0.0271 | ±0.0007 |
| 39.7 | 9.61 | 0.0198 | ±0.0005 |

Limits and warnings
The bars cover the sampling alone. Incoherent scattering, absorption, scattering by several phonons and the modes' widths are left out, as is which Q and E an instrument can reach.
For these phonons DFT's structure of S611 was relaxed afresh in the learned potential, which changed it by −0.8% in volume and up to 0.30 Å in an atom's place. The phonons are those of the result, which can differ from the search's structure too.
With the force constants interpolated between the supercell's own wave vectors, S611 has imaginary modes down to 2.30i THz, which are left out of any sum that meets them. At q = (−1/5, −4/15, −4/15) in the conventional cell's reciprocal axes, interpolation gives 2.30i THz, and a supercell that holds that wave vector gives 2.27i THz. So the structure may distort when cold, and values that hang on the lowest modes are unsure.
In S611 44% of the rms force at 600 K isn't harmonic, so its values at that temperature and above are rough.
For Te in S611 42% of the rms force isn't harmonic at 300 K, so that element's motion is rough from there.
No separate long-range electric term is added to the phonons, so the splitting of longitudinal from transverse optical modes is missing at Γ and rough near it.
The potential has no spins, and magnetic scattering is left out.

Wall time and hardware
The phonons, the pair distributions and the neutron spectra together, in the learned potential, for S611 (34 atoms in the cell): 45 s on one H100 and 20 CPU cores, both shared with up to five other calculations.
